# Optical properties: Cr2Se2O7, polymorph S5

The nominal charges in Cr2Se2O7 are Cr +3, Se +4 and O -2.

Optical properties of Cr2Se2O7 in polymorph S5
Structure: S5 (P21/m), 22 atoms
Spins: parallel, the lowest order found in this cell; U − J: Cr 2.2 eV, as calculated in VASP for this composition, chosen within the range tried to match HSE06's moment
Method: independent electrons in r²SCAN+rVV10+U, shifted by 0.91 eV to HSE06's gap
Left out: excitons, local fields (not in the ±; a field response has them), transitions that need a phonon, spin–orbit coupling in the spectrum, bands over 28 eV up, transitions within an open shell


VASP, static dielectric tensor before the shift
     E(ev)        X           Y           Z          XY          YZ          ZX
    0.000000    4.584301    4.571367    4.157015    0.000000    0.000000   -0.108213

VASP, HSE06's levels at the band edges (eV)
 spin component 1
 k-point     1 :       0.0000    0.0000    0.0000
  band No.  band energies     occupation
     87       2.9416      1.00000
     88       3.5624      1.00000
     89       6.7487      0.00000
     90       7.1875      0.00000

Direct transitions in r²SCAN+rVV10+U, with oscillator strengths f along x, y, z
lowest: 2.279 eV at Γ in spin 1, (Cr d 50% and O p 44%) → (Cr d 67% and Se p 16%), f = 0.0000, 0.0000, 0.0000
lowest with f ≥ 0.05: 2.895 eV at Γ in spin 1, (Cr d 57% and O p 41%) → (Cr d 67% and Se p 16%), f = 0.0568, 0.0000, 0.0125

First and highest prominent peaks of the mean ε₂ below 13 eV
7.56 eV: 5.68, O p → Cr d 43% and O p → O p 13%

Gap within each spin, in r²SCAN+U and in HSE06, both at 500 eV on a 3×3×2 mesh plus the band edges' points, with no rVV10 (eV)
spin 1: 2.29, 3.19
spin 2: 3.64, 4.59

Colour of daylight after 10 µm (CIELAB)
after the shift: L* 100, a* 0, b* 0
with no shift: L* 94, a* -10, b* 109

Values (± is the change between k-meshes, and at least the last digit)
Gap in r²SCAN+rVV10+U (eV): 2.28
Gap in HSE06 (eV): 3.19 ± 0.01
Least direct gap after the shift (eV): 3.19 ± 0.01
Gap in HSE06 with r²SCAN+U's spin–orbit change (eV): 3.18 ± 0.01
Mean electronic permittivity after the shift: 4.08 ± 0.01
Most that the missing bands could add to it, by the sum rule: 0.46
Mean permittivity with no shift: 4.44
Mean index at 589 nm: 2.075 ± 0.002
Birefringence at 589 nm without local fields: 0.111 ± 0.001
Abbe number: 25 ± 1
Energy at which absorption first reaches 1 per µm (eV): 3.76 ± 0.05
Absorption 0.5 eV above the least direct gap (1/µm): 0.8 ± 0.1
Ideal solar efficiency of a 500 nm film (%): 0.7 ± 0.1
Solar limit of a perfect absorber with the same gap (%): 2.9 ± 0.1



Wall time and hardware
r²SCAN+rVV10+U, self-consistent (for the spectrum), in VASP at 600 eV, 22 atoms of S5 (P21/m), 24 k-points, 108 bands: 664 s on 16 CPU cores (AMD EPYC)
r²SCAN+rVV10+U, dielectric function at the held density (for the spectrum), in VASP at 600 eV, 22 atoms of S5 (P21/m), 18 k-points, 184 bands: 406 s on 16 CPU cores (AMD EPYC)
r²SCAN+rVV10+U, dielectric function at the held density (for the spectrum), in VASP at 600 eV, 22 atoms of S5 (P21/m), 30 k-points, 192 bands: 734 s on 16 CPU cores (AMD EPYC)
r²SCAN+rVV10+U, dipoles at single k-points at the held density (for the spectrum), in VASP at 600 eV, 22 atoms of S5 (P21/m), 1 k-point, 128 bands: 34 s on 16 CPU cores (AMD EPYC)
r²SCAN+U, self-consistent (for HSE06's gap), in VASP at 500 eV, 22 atoms of S5 (P21/m), 8 k-points, 108 bands: 133 s on 16 CPU cores (AMD EPYC)
r²SCAN+U, continued with the band edges' points (for HSE06's gap), in VASP at 500 eV, 22 atoms of S5 (P21/m), 8 k-points, 108 bands: 84 s on 16 CPU cores (AMD EPYC)
HSE06, self-consistent from converged r²SCAN+U orbitals (for HSE06's gap), in VASP at 500 eV, 22 atoms of S5 (P21/m), 8 k-points, 102 bands: 2499 s on 16 CPU cores (AMD EPYC)
r²SCAN+U, self-consistent (for the error bar of HSE06's gap), in VASP at 500 eV, 22 atoms of S5 (P21/m), 4 k-points, 108 bands: 144 s on 16 CPU cores (AMD EPYC)
r²SCAN+U, continued with the band edges' points (for the error bar of HSE06's gap), in VASP at 500 eV, 22 atoms of S5 (P21/m), 4 k-points, 108 bands: 70 s on 16 CPU cores (AMD EPYC)
HSE06, self-consistent from converged r²SCAN+U orbitals (for the error bar of HSE06's gap), in VASP at 500 eV, 22 atoms of S5 (P21/m), 4 k-points, 104 bands: 423 s on 16 CPU cores (AMD EPYC)
r²SCAN+U, self-consistent (for the spin–orbit change), in VASP at 500 eV, 22 atoms of S5 (P21/m), 4 k-points, 108 bands: 100 s on 16 CPU cores (AMD EPYC)
r²SCAN+U, continued with the band edges' points (for the spin–orbit change), in VASP at 500 eV, 22 atoms of S5 (P21/m), 4 k-points, 108 bands: 60 s on 16 CPU cores (AMD EPYC)
Rough PBE+U steps, only to start the orbitals of spinors (for the spin–orbit change; the 2 starts that it took to settle the electrons), in VASP at 500 eV, 22 atoms of S5 (P21/m), 6 k-points, 216 bands: 186 s on 16 CPU cores (AMD EPYC)
r²SCAN+U with spin–orbit coupling, self-consistent (for the spin–orbit change; the 2 passes that it took to settle the electrons), in VASP at 500 eV, 22 atoms of S5 (P21/m), 6 k-points, 216 bands: 5092 s on 16 CPU cores (AMD EPYC)
r²SCAN+U with spin–orbit coupling, continued with the band edges' points (for the spin–orbit change), in VASP at 500 eV, 22 atoms of S5 (P21/m), 6 k-points, 216 bands: 224 s on 16 CPU cores (AMD EPYC)

Further known sources of error: the limited number of empty bands.
